# Phonons of F1 in DFT: TiMn2Se4O2

Calculated with VASP (r²SCAN+rVV10) and phonopy.

## The displacements

| Run | Atom | Displacement (Å) | Energy above the undisplaced cell (meV) | Restoring force over displacement (eV/Å²) | Electronic steps |
| --- | --- | --- | --- | --- | --- |
| 1 | O 1 | 0.0162 0.0118 −0.0000 | 3.61 | 17.246 | 25 |
| 2 | O 1 | −0.0162 0.0118 0.0000 | 1.99 | 9.506 | 25 |
| 3 | O 1 | −0.0039 0.0000 0.0196 | 1.73 | 6.821 | 25 |
| 4 | O 5 | 0.0162 0.0118 −0.0000 | 3.48 | 16.984 | 25 |
| 5 | O 5 | −0.0162 0.0118 0.0000 | 1.11 | 5.131 | 25 |
| 6 | O 5 | −0.0039 0.0000 0.0196 | 2.22 | 10.853 | 25 |
| 7 | Ti 9 | 0.0162 0.0118 −0.0000 | 4.71 | 23.034 | 26 |
| 8 | Ti 9 | −0.0162 0.0118 0.0000 | 4.48 | 23.518 | 25 |
| 9 | Ti 9 | −0.0039 0.0000 0.0196 | 3.64 | 18.041 | 26 |
| 10 | Mn 13 | 0.0162 0.0118 −0.0000 | 1.86 | 8.129 | 25 |
| 11 | Mn 13 | −0.0162 0.0118 0.0000 | 0.62 | 4.294 | 27 |
| 12 | Mn 13 | −0.0039 0.0000 0.0196 | 1.77 | 7.874 | 26 |
| 13 | Mn 15 | 0.0162 0.0118 −0.0000 | 0.78 | 4.219 | 25 |
| 14 | Mn 15 | −0.0162 0.0118 0.0000 | 0.96 | 4.683 | 26 |
| 15 | Mn 15 | −0.0039 0.0000 0.0196 | 1.10 | 5.446 | 25 |
| 16 | Se 21 | 0.0162 0.0118 −0.0000 | 2.10 | 9.629 | 25 |
| 17 | Se 21 | −0.0162 0.0118 0.0000 | 1.27 | 6.409 | 25 |
| 18 | Se 21 | −0.0039 0.0000 0.0196 | 1.45 | 6.489 | 26 |
| 19 | Se 23 | 0.0162 0.0118 −0.0000 | 2.86 | 11.529 | 25 |
| 20 | Se 23 | −0.0162 0.0118 0.0000 | 1.35 | 6.059 | 25 |
| 21 | Se 23 | −0.0039 0.0000 0.0196 | 1.34 | 5.968 | 25 |
| 22 | Se 25 | 0.0162 0.0118 −0.0000 | 1.81 | 9.275 | 25 |
| 23 | Se 25 | −0.0162 0.0118 0.0000 | 1.19 | 5.520 | 25 |
| 24 | Se 25 | −0.0039 0.0000 0.0196 | 0.70 | 4.608 | 25 |
| 25 | Se 29 | 0.0162 0.0118 −0.0000 | 1.84 | 11.322 | 25 |
| 26 | Se 29 | −0.0162 0.0118 0.0000 | 1.05 | 3.614 | 26 |
| 27 | Se 29 | −0.0039 0.0000 0.0196 | 0.90 | 4.648 | 26 |
| 28 | O 1 | −0.0162 −0.0118 0.0000 | 3.54 | 17.915 | 25 |
| 29 | O 1 | 0.0162 −0.0118 −0.0000 | 1.93 | 9.471 | 25 |
| 30 | O 1 | 0.0039 0.0000 −0.0196 | 1.10 | 6.723 | 25 |
| 31 | O 5 | −0.0162 −0.0118 0.0000 | 3.62 | 17.922 | 25 |
| 32 | O 5 | 0.0162 −0.0118 −0.0000 | 1.09 | 5.268 | 25 |
| 33 | O 5 | 0.0039 0.0000 −0.0196 | 2.31 | 11.157 | 25 |
| 34 | Ti 9 | −0.0162 −0.0118 0.0000 | 4.39 | 21.861 | 25 |
| 35 | Ti 9 | 0.0162 −0.0118 −0.0000 | 4.85 | 22.495 | 26 |
| 36 | Ti 9 | 0.0039 0.0000 −0.0196 | 3.77 | 18.437 | 25 |
| 37 | Mn 13 | −0.0162 −0.0118 0.0000 | 1.71 | 8.748 | 25 |
| 38 | Mn 13 | 0.0162 −0.0118 −0.0000 | 1.17 | 3.867 | 25 |
| 39 | Mn 13 | 0.0039 0.0000 −0.0196 | 1.60 | 8.139 | 26 |
| 40 | Mn 15 | −0.0162 −0.0118 0.0000 | 0.90 | 4.007 | 26 |
| 41 | Mn 15 | 0.0162 −0.0118 −0.0000 | 0.97 | 4.763 | 26 |
| 42 | Mn 15 | 0.0039 0.0000 −0.0196 | 1.10 | 5.067 | 26 |
| 43 | Se 21 | −0.0162 −0.0118 0.0000 | 1.75 | 9.022 | 25 |
| 44 | Se 21 | 0.0162 −0.0118 −0.0000 | 1.43 | 6.418 | 25 |
| 45 | Se 21 | 0.0039 0.0000 −0.0196 | 1.25 | 6.360 | 25 |
| 46 | Se 23 | −0.0162 −0.0118 0.0000 | 2.01 | 12.205 | 26 |
| 47 | Se 23 | 0.0162 −0.0118 −0.0000 | 1.20 | 6.037 | 26 |
| 48 | Se 23 | 0.0039 0.0000 −0.0196 | 1.21 | 6.163 | 26 |
| 49 | Se 25 | −0.0162 −0.0118 0.0000 | 2.14 | 9.838 | 25 |
| 50 | Se 25 | 0.0162 −0.0118 −0.0000 | 1.15 | 5.546 | 26 |
| 51 | Se 25 | 0.0039 0.0000 −0.0196 | 1.26 | 4.610 | 26 |
| 52 | Se 29 | −0.0162 −0.0118 0.0000 | 2.67 | 10.627 | 25 |
| 53 | Se 29 | 0.0162 −0.0118 −0.0000 | 0.50 | 3.524 | 26 |
| 54 | Se 29 | 0.0039 0.0000 −0.0196 | 1.07 | 4.603 | 26 |

## The run that the report quotes

```
DAV:  19    -0.510721407029E+03    0.12247E-04   -0.40501E-04 11848   0.261E-01    0.262E-02
DAV:  20    -0.510721406422E+03    0.60724E-06   -0.14606E-04 11528   0.977E-02    0.111E-02
DAV:  21    -0.510721409941E+03   -0.35189E-05   -0.65560E-05 10400   0.398E-02    0.114E-02
DAV:  22    -0.510721407743E+03    0.21978E-05   -0.16705E-05  7568   0.302E-02    0.508E-03
DAV:  23    -0.510721418099E+03   -0.10355E-04   -0.12446E-05  8464   0.169E-02    0.333E-03
DAV:  24    -0.510721423616E+03   -0.55170E-05   -0.29395E-06  6032   0.140E-02    0.224E-03
DAV:  25    -0.510721424601E+03   -0.98495E-06   -0.14739E-06  6016   0.159E-02
   1 F= -.51072142E+03 E0= -.51072142E+03  d E =-.110578E-18  mag=    40.0000
```

```
  FREE ENERGIE OF THE ION-ELECTRON SYSTEM (eV)
  ---------------------------------------------------
  free  energy   TOTEN  =      -510.72142460 eV

  energy  without entropy=     -510.72142460  energy(sigma->0) =     -510.72142460
 POSITION                                       TOTAL-FORCE (eV/Angst)
 -----------------------------------------------------------------------------------
      1.58066      3.33014      4.23219         0.021770     -0.012532     -0.006881
      1.58066      8.52460      4.23219         0.010588      0.005873     -0.013724
     -3.43020      5.92737      4.99386        -0.203529      0.081110     -0.043237
      3.71542      5.92737      4.98940         0.003171     -0.008171      0.014497
     -0.48219      1.46584      4.88622        -0.003166     -0.023831      0.012081
     -0.48219      6.66030      4.88622        -0.041087      0.017196     -0.003041
     -1.36735      9.25753      4.33983        -0.003941     -0.001685     -0.002196
     -1.36735      4.06307      4.33983        -0.018945      0.090976      0.079738
     -1.73230      5.44871      5.47535         0.386937     -0.246010     -0.035158
      5.42950      5.43695      5.47088        -0.002257      0.022630     -0.006403
     -0.13342      2.83972      3.75070        -0.066431      0.084575      0.031126
     -0.13342      8.03418      3.75070         0.004210     -0.013108      0.015566
      2.90990      4.74549      3.57776        -0.015083      0.009927     -0.005170
     -4.23572      4.74549      3.58221        -0.032456     -0.027392     -0.044583
     -1.78521      5.36975      0.01106         0.001483     -0.003291      0.006902
      5.36041      5.36975      0.00660        -0.002484      0.007821      0.004139
     -0.06433      2.77252      9.21499        -0.001300      0.016742     -0.008499
     -0.06433      7.96698      9.21499         0.007992      0.003265      0.002119
     -4.75944      7.34272      5.64829        -0.032383      0.049428      0.017159
      2.38618      7.34272      5.64383         0.010089      0.002193      0.008129
      0.14976      4.30827      1.45888        -0.006291     -0.001263     -0.005851
      0.14976      9.50274      1.45888        -0.006074     -0.002776     -0.005265
     -5.64960      6.28603      7.82652        -0.011062     -0.026059     -0.012160
      1.49602      6.28603      7.82206        -0.013750     -0.028240     -0.003260
     -5.76322      6.25983      2.10872         0.009508     -0.000276      0.014852
      1.38240      6.25983      2.10426         0.001756      0.004980      0.011880
      3.80006      3.68880      1.39953         0.013755     -0.024607      0.007614
     -3.34556      3.68880      1.40398         0.014624     -0.024120      0.009727
      0.16802      4.43387      7.19144         0.006914      0.019370      0.003579
     -6.97760      4.43387      7.19589         0.021781      0.007505      0.007129
     -1.99930      6.90550      7.76717         0.003428     -0.010737     -0.004981
     -1.99930      1.71104      7.76717         0.010273      0.000667     -0.004354
     -2.01755      7.03111      2.03461        -0.021696      0.005995     -0.006438
     -2.01755      1.83664      2.03461        -0.023109      0.007367     -0.010330
     -3.23194      8.85706      7.12179        -0.008193      0.009311     -0.017648
     -3.23194      3.66260      7.12179        -0.015040      0.007167     -0.007058
 -----------------------------------------------------------------------------------
    total drift:                                0.001668      0.001320      0.000544
```

## Frequencies at the wave vectors that the supercell holds, in THz

(0.500, 0.500, 0.000): 1.46 1.46 1.75 1.75 2.03 2.03 2.18 2.18 2.40 2.40 2.68 2.68 3.00 3.00 3.17 3.17 3.42 3.42 3.94 3.94 4.55 4.55 4.92 4.92 5.14 5.14 5.38 5.38 5.52 5.52 5.76 5.76 5.96 5.96 6.23 6.23 7.14 7.14 7.60 7.60 7.88 7.88 8.26 8.26 9.33 9.33 12.90 12.90 14.45 14.45 17.87 17.87 21.91 21.91

Further known sources of error: the phonons' missing dipole–dipole term.
